# Thermal conductivity of the lattice: MgAlAt5, polymorph S4

The nominal charges in MgAlAt5 are Mg +2, Al +3 and At -1.

Thermal conductivity of the lattice of polymorph S4, from three-phonon and isotope scattering in PET-MAD (phono3py, relaxation times, with the terms between branches)
| T (K) | Mean over directions (W/(m K)) | Share from coherence between branches |
| --- | --- | --- |
| 100 | 0.680 | 15% |
| 200 | 0.418 | 26% |
| 300 | 0.318 | 33% |
| 600 | 0.205 | 46% |
| 900 | 0.165 | 56% |

At 300 K, in W/(m K)
| Mean | Error bar | Along a | Along b | Along c | Mean with 30 nm grains |
| --- | --- | --- | --- | --- | --- |
| 0.318 | ±0.012 | 0.547 | 0.347 | 0.0825 | 0.284 |

Sources of the error bar of S4, added in quadrature
| Source | Arithmetic | Change (W/(m K)) |
| --- | --- | --- |
| Mesh, carried on to an endless one | (0.318 − 0.317)/(∛(168/90) − 1) | 0.004 |
| Range of the constants | 0.328 − 0.317 | 0.011 |

Diffusivity κ/C and effusivity √(κC) of S4, from the mean conductivity and the harmonic heat capacity
| T (K) | κ (W/(m K)) | C (MJ/(m³ K)) | Diffusivity (mm²/s) | Effusivity (W √s/(m² K)) |
| --- | --- | --- | --- | --- |
| 100 | 0.680 | 0.810 | 0.839 | 740 |
| 300 | 0.318 | 0.947 | 0.336 | 550 |
| 600 | 0.205 | 0.968 | 0.212 | 450 |

The modes of S4 at 300 K, with medians weighted by the heat carried as particles
| Median frequency (THz) | Speed (km/s) | Lifetime (ps) | Mean free path (nm) |
| --- | --- | --- | --- |
| 1.0 | 0.80 | 5.8 | 4.0 |

Anharmonicity of S4
| T (K) | Width ÷ frequency, capped at 100%, mean by heat capacity | Heat capacity in overdamped modes | Anharmonic share of the rms force |
| --- | --- | --- | --- |
| 100 | 2.1% | 0.0% | 22% |
| 300 | 6.9% | 0.0% | 35% |
| 600 | 13.6% | 0.8% | 52% |

Limits and warnings
The bar is the mean's alone, and covers the mesh and the range of the third-order constants, but those constants weren't tested against DFT for S4. It doesn't cover the harmonic supercell's size, four-phonon scattering, the shift of frequencies with temperature or defects, which may matter more.
The formula for the coherence counts beating within one layer, chain or molecular unit as flow, even where no force joins that unit to the next. So it can overstate the conductivity across weak bonds, and with it the mean, which the bar doesn't cover.
In S4 52% of the rms force at 600 K isn't harmonic, so its values at that temperature and above are rough.
For Mg in S4 47% of the rms force isn't harmonic at 300 K, so that element's motion is rough from there.
No separate long-range electric term is added to the phonons, so the splitting of longitudinal from transverse optical modes is missing at Γ and rough near it.
The values are for a perfect crystal, and assume that the phase survives at each temperature.

Potential
The potential here is PET-MAD (pet-mad-s v1.6.0), an open one that learned r²SCAN and covers these elements. It has no spin–orbit coupling, and no bar covers that. At is given a mass of 209.99, and the heat and damage of radioactive decay are left out.

Wall time and hardware
The test of anharmonicity, the third-order constants and phono3py's three runs, in PET-MAD, for S4 (28 atoms in the cell): 894 s on 60 CPU cores, of which the potential used 32.


